# Carrier masses: MnSnN6O18, polymorph S5

The nominal charges in MnSnN6O18 are Mn +4, Sn +2, N +5 and O -2.

Band edges (VASP, r²SCAN+U without spin–orbit coupling; interpolated by BoltzTraP2)
| State | Share that it stands for at 300 K | k-points | Valence top (eV) | Conduction bottom (eV) | Gap (eV) | Fit's miss at held-out points (meV) |
| --- | --- | --- | --- | --- | --- | --- |
| S5 | 1.00 | 148 | 1.042 | 3.891 | 2.849 | 1.3 |

Spins
U − J is 2.2 eV on Mn d, as fixed by matching HSE06's moment in this compound. The moments were started parallel, which needn't be the lowest order, and the cell ended with 5.0 μB. That state is kept at every temperature. That parts the two spins' edges by 986 meV for holes and 4 meV for electrons. Once heat disorders the moments both spins would count alike, which can double a band's effective density of states and add up to (k/e) ln 2 to the size of its Seebeck coefficient.

Effective masses at 300 K and a net doping of 10¹⁷ per cm³, in mₑ (BoltzTraP2; the conductivity mass is the harmonic mean of three perpendicular axes; k and [u v w], a lattice direction within 8°, refer to the cell that was run, which may be oblique and unlike the conventional one, and directions in round brackets are Cartesian in its frame; ± is the largest change with a tenth of the k-points left out)
| State | Carriers | Edge at k | Valleys there, with spin | Band's width (eV) | Conductivity mass | Lightest | Heaviest | Density-of-states mass |
| --- | --- | --- | --- | --- | --- | --- | --- | --- |
| S5 | holes | (0, 0.5, 0.5) | 1 | 0.10 | 17.4 ± 0.1 | 11 along (0.26, 0.15, 0.95) | over 30 along (0.88, 0.37, −0.30) | 7.3 |
| S5 | electrons | (−0.35, −0.167, 0.083) | 2 | 0.20 | 5.13 ± 0.03 | 3.8 along (0.84, −0.36, −0.41) | 8.8 along (0.48, 0.84, 0.25) | 5.2 |

The undoped crystal, with the gap for atoms at rest as these bands have it
| State | T (K) | Gap (eV) | N_c (per cm³) | N_v (per cm³) | Carriers of each kind (per cm³) |
| --- | --- | --- | --- | --- | --- |
| S5 | 300 | 2.85 | 3.0×10²⁰ | 4.9×10²⁰ | 4.5×10⁻⁴ |
| S5 | 600 | 2.85 | 8.8×10²⁰ | 1.2×10²¹ | 1.1×10⁹ |
| S5 | 900 | 2.85 | 1.5×10²¹ | 1.7×10²¹ | 1.7×10¹³ |

No mobility from the Boltzmann equation
For holes and electrons: Moments that heat has disordered would scatter the carriers and change their bands, which this calculation leaves out.

Wall time and hardware
VASP, r²SCAN+U, the density and the bands at 148 k-points, with their fit; 26 atoms; 3280 s on 16 CPUs (AMD EPYC)
BoltzTraP2, four fits of the bands with their transport sums; 26 atoms; 15 s on 4 CPUs (AMD EPYC)
BoltzTraP2, one fit with the sums for the Hall factor; 26 atoms; 21 s on 16 CPUs (AMD EPYC)
